# Phonons of S13 in DFT: RbCu2BO3

Calculated with VASP (r²SCAN+rVV10) and phonopy.

## The displacements

| Run | Atom | Displacement (Å) | Energy above the undisplaced cell (meV) | Restoring force over displacement (eV/Å²) | Electronic steps |
| --- | --- | --- | --- | --- | --- |
| 1 | B 1 | 0.0158 0.0123 −0.0001 | 10.98 | 52.844 | 17 |
| 2 | B 1 | −0.0158 0.0123 0.0001 | 6.20 | 30.922 | 17 |
| 3 | B 1 | −0.0106 0.0000 0.0170 | 7.69 | 38.431 | 17 |
| 4 | O 9 | 0.0158 0.0123 −0.0001 | 4.49 | 21.925 | 16 |
| 5 | O 9 | −0.0158 0.0123 0.0001 | 2.86 | 14.273 | 16 |
| 6 | O 9 | −0.0106 0.0000 0.0170 | 5.74 | 28.572 | 16 |
| 7 | O 13 | 0.0158 0.0123 −0.0001 | 9.07 | 43.602 | 16 |
| 8 | O 13 | −0.0158 0.0123 0.0001 | 1.82 | 8.880 | 16 |
| 9 | O 13 | −0.0106 0.0000 0.0170 | 3.57 | 19.277 | 15 |
| 10 | O 15 | 0.0158 0.0123 −0.0001 | 6.29 | 29.639 | 17 |
| 11 | O 15 | −0.0158 0.0123 0.0001 | 4.00 | 20.768 | 18 |
| 12 | O 15 | −0.0106 0.0000 0.0170 | 7.74 | 40.335 | 19 |
| 13 | Cu 33 | 0.0158 0.0123 −0.0001 | 1.70 | 7.645 | 16 |
| 14 | Cu 33 | −0.0158 0.0123 0.0001 | 4.23 | 20.340 | 17 |
| 15 | Cu 33 | −0.0106 0.0000 0.0170 | 5.36 | 25.927 | 16 |
| 16 | Cu 35 | 0.0158 0.0123 −0.0001 | 4.87 | 23.515 | 17 |
| 17 | Cu 35 | −0.0158 0.0123 0.0001 | 1.47 | 6.622 | 16 |
| 18 | Cu 35 | −0.0106 0.0000 0.0170 | 1.50 | 6.721 | 17 |
| 19 | Cu 37 | 0.0158 0.0123 −0.0001 | 1.23 | 5.066 | 16 |
| 20 | Cu 37 | −0.0158 0.0123 0.0001 | 1.83 | 8.028 | 16 |
| 21 | Cu 37 | −0.0106 0.0000 0.0170 | 5.87 | 27.293 | 17 |
| 22 | Rb 49 | 0.0158 0.0123 −0.0001 | 0.57 | 2.628 | 16 |
| 23 | Rb 49 | −0.0158 0.0123 0.0001 | 0.72 | 2.659 | 15 |
| 24 | Rb 49 | −0.0106 0.0000 0.0170 | 0.50 | 1.678 | 22 |
| 25 | B 1 | −0.0158 −0.0123 0.0001 | 10.75 | 54.276 | 19 |
| 26 | B 1 | 0.0158 −0.0123 −0.0001 | 6.55 | 31.173 | 15 |
| 27 | B 1 | 0.0106 0.0000 −0.0170 | 8.20 | 39.346 | 15 |
| 28 | O 9 | −0.0158 −0.0123 0.0001 | 4.50 | 21.437 | 16 |
| 29 | O 9 | 0.0158 −0.0123 −0.0001 | 3.16 | 14.217 | 16 |
| 30 | O 9 | 0.0106 0.0000 −0.0170 | 6.00 | 28.567 | 16 |
| 31 | O 13 | −0.0158 −0.0123 0.0001 | 8.04 | 40.381 | 18 |
| 32 | O 13 | 0.0158 −0.0123 −0.0001 | 2.08 | 8.979 | 16 |
| 33 | O 13 | 0.0106 0.0000 −0.0170 | 4.22 | 18.015 | 16 |
| 34 | O 15 | −0.0158 −0.0123 0.0001 | 5.41 | 27.355 | 17 |
| 35 | O 15 | 0.0158 −0.0123 −0.0001 | 4.79 | 21.666 | 16 |
| 36 | O 15 | 0.0106 0.0000 −0.0170 | 8.78 | 40.753 | 16 |
| 37 | Cu 37 | −0.0158 −0.0123 0.0001 | 1.07 | 4.795 | 17 |
| 38 | Cu 37 | 0.0158 −0.0123 −0.0001 | 1.75 | 8.153 | 16 |
| 39 | Cu 37 | 0.0106 0.0000 −0.0170 | 5.50 | 28.072 | 20 |
| 40 | Rb 49 | −0.0158 −0.0123 0.0001 | 0.82 | 2.710 | 15 |
| 41 | Rb 49 | 0.0158 −0.0123 −0.0001 | 0.64 | 2.590 | 16 |
| 42 | Rb 49 | 0.0106 0.0000 −0.0170 | 0.50 | 1.664 | 17 |
| 43 | Cu 33 | −0.0158 −0.0123 0.0001 | 1.70 | 7.645 | 16 |
| 44 | Cu 33 | 0.0158 −0.0123 −0.0001 | 4.23 | 20.344 | 16 |
| 45 | Cu 33 | 0.0106 0.0000 −0.0170 | 5.36 | 25.926 | 16 |
| 46 | Cu 35 | −0.0158 −0.0123 0.0001 | 4.87 | 23.516 | 16 |
| 47 | Cu 35 | 0.0158 −0.0123 −0.0001 | 1.45 | 6.623 | 19 |
| 48 | Cu 35 | 0.0106 0.0000 −0.0170 | 1.50 | 6.721 | 16 |

## The run that the report quotes

```
DAV:  11    -0.577593317981E+03    0.78988E-04   -0.13367E-03  7515   0.211E-01    0.591E-01
DAV:  12    -0.577593330886E+03   -0.12906E-04   -0.34954E-04  7635   0.679E-02    0.250E-01
DAV:  13    -0.577593307501E+03    0.23385E-04   -0.60957E-05  6270   0.751E-02    0.311E-01
DAV:  14    -0.577593274764E+03    0.32737E-04   -0.91073E-05  5535   0.901E-02    0.372E-01
DAV:  15    -0.577593261420E+03    0.13344E-04   -0.99924E-05  6870   0.531E-02    0.207E-01
DAV:  16    -0.577593261153E+03    0.26723E-06   -0.24859E-05  6450   0.169E-02    0.950E-02
DAV:  17    -0.577593259876E+03    0.12771E-05   -0.17618E-06  2700   0.107E-02
   1 F= -.57759326E+03 E0= -.57759326E+03  d E =-.713761E-29
```

```
  FREE ENERGIE OF THE ION-ELECTRON SYSTEM (eV)
  ---------------------------------------------------
  free  energy   TOTEN  =      -577.59325988 eV

  energy  without entropy=     -577.59325988  energy(sigma->0) =     -577.59325988
 POSITION                                       TOTAL-FORCE (eV/Angst)
 -----------------------------------------------------------------------------------
      0.26871      4.62050      8.60450        -0.895979     -0.586258      0.035571
     -7.71153      4.60819      8.64492        -0.011407      0.001614      0.006262
     -9.06756      7.71855      5.47758         0.006679     -0.000101      0.003749
     -1.10308      7.71855      5.43723         0.007719      0.001264     -0.004338
     -4.77333      4.72289      3.95087        -0.008670      0.000976      0.003679
      3.19116      4.72289      3.91053        -0.004575      0.006836     -0.003454
      1.83513      7.83325      0.74318         0.013073     -0.000517     -0.005001
     -6.12936      7.83325      0.78352         0.023647      0.012475     -0.001592
     -0.69442      2.45712      4.45847         0.000624      0.009551      0.001740
     -0.69442      8.67784      4.45847        -0.003012      0.005478      0.004978
     -2.24378      5.56748      0.23558         0.004449      0.004263     -0.006456
      5.72070      5.56748      0.19524         0.067816      0.108132      0.029987
     -8.52597      9.81327      8.26553         0.292775      0.343873      0.127728
     -8.52597      3.59255      8.26553        -0.012864     -0.010539      0.014637
      0.57584      7.64411      1.21345        -0.019915      0.003519      0.018862
      0.57584      1.42339      1.21345        -0.027604     -0.002153      0.016877
     -8.25312      6.70291      5.85697         0.016721     -0.010000     -0.018561
     -0.28864      6.70291      5.81663         0.021173     -0.010720     -0.013033
     -3.51405      4.53375      3.48060         0.017772      0.001392     -0.017945
     -3.51405     10.75447      3.48060         0.013854      0.002569     -0.013253
      2.64956      8.84888      1.12258         0.011424      0.009648     -0.015646
      2.64956      2.62817      1.12258         0.001536     -0.002193     -0.012793
     -5.58776      5.73853      3.57147        -0.016319      0.007731      0.014744
      2.37672      5.73853      3.53113        -0.016774      0.006317      0.020393
     -5.18199      3.76360      4.92963         0.002320     -0.008036     -0.005270
     -5.18199      9.98431      4.92963        -0.001577     -0.009656      0.007719
     -2.36236      1.68697      5.90750        -0.018750     -0.004829      0.011017
     -2.36236      7.90768      5.90750        -0.017512     -0.001527      0.016194
    -11.59711      6.87396      9.19287        -0.009544     -0.012188      0.006015
     -3.63262      6.87396      9.15252        -0.002720     -0.005629      0.007593
     -6.45225     11.01804      8.17465         0.467908      0.112302     -0.156314
     -6.45225      4.79732      8.17465         0.019915     -0.004228     -0.017733
      1.04404      6.22072      4.67388        -0.000227      0.001409     -0.001382
     -6.92044      6.22072      4.71422        -0.001140      0.000200      0.000758
      1.04404      3.11036      4.67388        -0.002832     -0.001879     -0.001304
     -6.92044      3.11036      4.71422         0.000855      0.000913      0.000064
     -0.00836      1.85775      2.85410        -0.000444     -0.004678     -0.014599
     -0.00836      8.07847      2.85410         0.000309     -0.003782     -0.015290
     -2.92984      4.96811      1.83995         0.006596     -0.004178      0.013836
      5.03464      4.96811      1.79961         0.009290     -0.012311      0.008072
     -3.98224      6.22072      0.02017         0.000658      0.001711      0.000116
      3.98224      6.22072     -0.02017         0.002701     -0.010709     -0.008247
      3.98224      3.11036     -0.02017         0.047768      0.025760     -0.024992
     -3.98224      3.11036      0.02017         0.000229      0.000139     -0.000227
    -10.91104      7.47333      7.58850        -0.004296      0.007395     -0.014915
     -2.94656      7.47333      7.54815        -0.006808      0.004348     -0.013272
     -5.86805      4.36297      6.53400        -0.000398      0.004400      0.014909
     -5.86805     10.58369      6.53400         0.015014      0.000352     -0.017747
     -3.76366      1.69270      3.43457         0.006263      0.004265      0.003781
     -3.76366      7.91342      3.43457         0.005227      0.003017      0.000057
      0.82546     11.02378      1.25948         0.005176      0.004018      0.008787
      0.82546      4.80306      1.25948        -0.003734      0.002394     -0.005268
     -6.70186      7.63838      8.12862        -0.003888      0.000713      0.004283
     -6.70186      1.41766      8.12862         0.006270      0.016756      0.002773
     -2.11274      4.52802      5.95354        -0.001671     -0.007546      0.006748
     -2.11274     10.74874      5.95354        -0.003101     -0.002069     -0.003295
 -----------------------------------------------------------------------------------
    total drift:                               -0.000278      0.000072      0.000185
```

## Frequencies at the wave vectors that the supercell holds, in THz

(0.500, 0.500, 0.500): 1.26 1.26 1.33 1.33 1.43 1.43 1.79 1.79 1.87 1.87 2.15 2.15 2.30 2.30 2.45 2.45 2.71 2.71 2.80 2.80 3.05 3.05 3.11 3.11 3.36 3.36 3.78 3.78 4.04 4.04 4.42 4.42 5.02 5.02 5.10 5.10 5.66 5.66 5.84 5.84 6.58 6.58 7.00 7.00 7.51 7.51 8.51 8.51 11.00 11.00 12.45 12.45 13.11 13.11 13.95 13.95 15.47 15.47 17.19 17.19 18.51 18.51 18.86 18.86 20.53 20.53 20.92 20.92 21.85 21.85 21.95 21.95 27.41 27.41 27.75 27.75 34.03 34.03 35.02 35.02 39.91 39.91 40.64 40.64

Further known sources of error: the phonons' missing dipole–dipole term.
